# Phonons of Be2SiCl8 in DFT: Be6Si2SeCl24

Calculated with VASP (r²SCAN+rVV10) and phonopy.

## The displacements

| Run | Atom | Displacement (Å) | Energy above the undisplaced cell (meV) | Restoring force over displacement (eV/Å²) | Electronic steps |
| --- | --- | --- | --- | --- | --- |
| 1 | Be 1 | 0.0083 −0.0090 −0.0158 | 1.71 | 8.540 | 10 |
| 2 | Be 1 | −0.0200 0.0000 −0.0000 | 1.56 | 7.776 | 10 |
| 3 | Be 5 | 0.0083 −0.0090 −0.0158 | 1.71 | 8.538 | 10 |
| 4 | Be 5 | −0.0200 0.0000 −0.0000 | 1.56 | 7.745 | 10 |
| 5 | Si 9 | 0.0083 −0.0090 −0.0158 | 5.09 | 25.545 | 11 |
| 6 | Si 9 | −0.0200 0.0000 −0.0000 | 5.16 | 25.761 | 11 |
| 7 | Cl 13 | 0.0000 −0.0200 0.0000 | 1.53 | 8.007 | 10 |
| 8 | Cl 13 | −0.0200 0.0000 −0.0000 | 0.77 | 3.244 | 11 |
| 9 | Cl 13 | 0.0083 −0.0090 −0.0158 | 0.58 | 3.309 | 10 |
| 10 | Cl 21 | 0.0000 −0.0200 0.0000 | 1.62 | 7.821 | 10 |
| 11 | Cl 21 | −0.0200 0.0000 −0.0000 | 2.45 | 12.300 | 11 |
| 12 | Cl 21 | 0.0083 −0.0090 −0.0158 | 0.83 | 3.292 | 10 |
| 13 | Cl 29 | 0.0000 −0.0200 0.0000 | 1.46 | 6.879 | 11 |
| 14 | Cl 29 | −0.0200 0.0000 −0.0000 | 0.61 | 2.944 | 10 |
| 15 | Cl 29 | 0.0083 −0.0090 −0.0158 | 1.36 | 6.664 | 10 |
| 16 | Cl 37 | 0.0000 −0.0200 0.0000 | 1.40 | 6.898 | 11 |
| 17 | Cl 37 | −0.0200 0.0000 −0.0000 | 2.24 | 10.883 | 10 |
| 18 | Cl 37 | 0.0083 −0.0090 −0.0158 | 1.20 | 6.689 | 10 |
| 19 | Be 1 | −0.0083 0.0090 0.0158 | 1.73 | 8.539 | 11 |
| 20 | Be 5 | −0.0083 0.0090 0.0158 | 1.72 | 8.539 | 10 |
| 21 | Si 9 | −0.0083 0.0090 0.0158 | 5.15 | 25.553 | 11 |
| 22 | Cl 13 | 0.0000 0.0200 0.0000 | 1.66 | 7.814 | 10 |
| 23 | Cl 13 | 0.0200 0.0000 0.0000 | 0.56 | 3.248 | 10 |
| 24 | Cl 13 | −0.0083 0.0090 0.0158 | 0.74 | 3.205 | 11 |
| 25 | Cl 21 | 0.0000 0.0200 0.0000 | 1.58 | 8.051 | 10 |
| 26 | Cl 21 | 0.0200 0.0000 0.0000 | 2.65 | 13.067 | 10 |
| 27 | Cl 21 | −0.0083 0.0090 0.0158 | 0.53 | 3.366 | 10 |
| 28 | Cl 29 | 0.0000 0.0200 0.0000 | 1.30 | 6.878 | 10 |
| 29 | Cl 29 | 0.0200 0.0000 0.0000 | 0.57 | 2.849 | 10 |
| 30 | Cl 29 | −0.0083 0.0090 0.0158 | 1.37 | 6.913 | 10 |
| 31 | Cl 37 | 0.0000 0.0200 0.0000 | 1.37 | 6.889 | 10 |
| 32 | Cl 37 | 0.0200 0.0000 0.0000 | 2.03 | 10.377 | 10 |
| 33 | Cl 37 | −0.0083 0.0090 0.0158 | 1.55 | 6.960 | 10 |
| 34 | Be 1 | 0.0200 0.0000 0.0000 | 1.56 | 7.777 | 10 |
| 35 | Be 5 | 0.0200 0.0000 0.0000 | 1.56 | 7.745 | 10 |
| 36 | Si 9 | 0.0200 0.0000 0.0000 | 5.16 | 25.762 | 11 |

## The run that the report quotes

```
DAV:   5    -0.322969177899E+03    0.97247E-04   -0.68913E-04   432   0.669E-02    0.832E-02
DAV:   6    -0.322969147065E+03    0.30835E-04   -0.11940E-04   432   0.411E-02    0.255E-02
DAV:   7    -0.322969122608E+03    0.24457E-04   -0.85800E-05   472   0.290E-02    0.139E-02
DAV:   8    -0.322969121225E+03    0.13827E-05   -0.30607E-05   416   0.136E-02    0.105E-02
DAV:   9    -0.322969117890E+03    0.33348E-05   -0.21600E-06   296   0.601E-03    0.464E-03
DAV:  10    -0.322969116364E+03    0.15264E-05   -0.51222E-06   368   0.824E-03    0.371E-03
DAV:  11    -0.322969116411E+03   -0.47319E-07   -0.39862E-06   336   0.421E-03
   1 F= -.32296912E+03 E0= -.32296912E+03  d E =-.294818E-14
```

```
  FREE ENERGIE OF THE ION-ELECTRON SYSTEM (eV)
  ---------------------------------------------------
  free  energy   TOTEN  =      -322.96911641 eV

  energy  without entropy=     -322.96911641  energy(sigma->0) =     -322.96911641
 POSITION                                       TOTAL-FORCE (eV/Angst)
 -----------------------------------------------------------------------------------
     -1.92873     -4.07044     -6.86282         0.006656     -0.001138     -0.002682
     -1.92873     -9.29269     -6.86282         0.006886     -0.001077      0.002150
     -4.34090    -11.59634     -2.28985         0.001522     -0.000405      0.003114
     -4.34090     -6.37408     -2.28985         0.001544      0.002581      0.003089
     -1.92873    -11.90385     -6.86282         0.009188     -0.000742      0.001303
     -1.92873     -6.68159     -6.86282         0.004421     -0.000789     -0.001676
     -4.34090     -3.76292     -2.28985         0.001453     -0.002824      0.003161
     -4.34090     -8.98518     -2.28985         0.001489      0.004394      0.003175
     -7.45572    -11.75079     -6.86618        -0.515249     -0.016657     -0.001467
      3.61826     -6.52854     -6.85945        -0.005439     -0.002848     -0.000137
      1.20609     -3.91598     -2.28648        -0.002537      0.006062     -0.008143
      1.20609     -9.13823     -2.28648        -0.002582     -0.000314     -0.008174
      0.71118     -2.75780     -3.86785         0.008286     -0.005597      0.002348
      0.71118     -7.98006     -3.86785         0.006095     -0.004223      0.002376
     -9.39299     -2.75780     -0.71186        -0.005078     -0.003591      0.003488
     -9.39299     -7.98006     -0.71186        -0.002856     -0.002183      0.003511
     -6.98081    -12.90897     -5.28483         0.042277     -0.036260      0.054899
     -6.98081     -7.68671     -5.28483        -0.003961      0.003782      0.000441
      3.12336    -12.90897     -8.44081         0.054796      0.044530      0.054262
      3.12336     -7.68671     -8.44081         0.007204      0.003973     -0.000667
     -0.37707     -5.07372     -1.79687        -0.002936      0.000348      0.010284
     -0.37707    -10.29598     -1.79687        -0.001528      0.001940      0.008032
     -8.30473     -5.07372     -2.78284         0.003507      0.001851     -0.007350
     -8.30473    -10.29598     -2.78284         0.002113      0.003432     -0.005127
      2.03511    -10.59305     -6.36983         0.196722     -0.124785     -0.044264
      2.03511     -5.37079     -6.36983        -0.000757     -0.002345      0.007671
     -5.89256    -10.59305     -7.35581         0.215959      0.134328     -0.065240
     -5.89256     -5.37079     -7.35581         0.004267     -0.001464     -0.007705
     -2.38815    -10.59847     -8.34815        -0.002374      0.003652     -0.003311
     -2.38815     -5.37621     -8.34815        -0.000827      0.003644     -0.001073
     -1.46931    -10.59847     -5.37749        -0.002938      0.005082     -0.000771
     -1.46931     -5.37621     -5.37749        -0.001396      0.005152      0.001475
     -3.88148     -5.06830     -0.80452        -0.001198     -0.003068     -0.001626
     -3.88148    -10.29056     -0.80452        -0.001042     -0.004108     -0.001027
     -4.80032     -5.06830     -3.77519        -0.000461     -0.004658     -0.003551
     -4.80032    -10.29056     -3.77519        -0.000633     -0.005698     -0.004206
     -0.44281    -13.20962     -7.32004        -0.001472     -0.000054     -0.006304
     -0.44281     -7.98736     -7.32004         0.000255      0.001394     -0.007138
     -3.41465    -13.20962     -6.40560        -0.009239      0.001884      0.009879
     -3.41465     -7.98736     -6.40560        -0.007464      0.000405      0.009032
     -2.85498     -2.45715     -2.74707         0.003526     -0.000065     -0.008660
     -2.85498     -7.67941     -2.74707         0.002855     -0.002084     -0.008551
     -5.82682     -2.45715     -1.83264        -0.004842      0.000280      0.007635
     -5.82682     -7.67941     -1.83264        -0.004215     -0.001739      0.007525
 -----------------------------------------------------------------------------------
    total drift:                                0.000010     -0.000023      0.000045
```

## Frequencies at the wave vectors that the supercell holds, in THz

(0.500, 0.500, 0.000): 1.32 1.32 1.48 1.48 1.67 1.67 1.75 1.75 1.85 1.85 1.90 1.90 2.01 2.01 2.31 2.31 3.24 3.24 3.25 3.25 3.38 3.38 3.42 3.42 4.35 4.35 4.68 4.68 5.32 5.32 5.33 5.33 6.39 6.39 6.40 6.40 6.59 6.59 6.62 6.62 6.65 6.65 9.78 9.78 9.79 9.79 12.48 12.48 13.00 13.00 13.01 13.01 17.54 17.54 17.60 17.60 17.91 17.91 18.01 18.01 18.36 18.36 19.11 19.11 19.20 19.20
